# A search for the easiest sulfiding for F1-1: BaSrHgPbO4

Its self-consistent runs, the preliminary ones and those for corrections included. Energies and band edges depend on the cutoff and k-points, and different programs and functionals share no zero
| Program | Functional | Cutoff (eV) | Cell | Å³/atom | k-points | Energy (eV) | Pressure (GPa) | Largest force (eV/Å) |
| --- | --- | --- | --- | --- | --- | --- | --- | --- |
| VASP | r2scan+rvv10 (spin) | 500 | Ba2Pb1O4 | 17.839 | 9 | −149.28579 |  | 0.1005 |
| VASP | r2scan+rvv10 | 600 | Ba2Pb1O4 | 17.578 | 8 | −149.29722 | 0.024 | 0.0117 |
| VASP | r2scan+rvv10 | 600 | Ba2Pb1O4 | 17.578 | 20 | −149.29986 | 0.033 | 0.0141 |
| VASP | r2scan+rvv10 (spin) | 500 | Sr4Pb2O8 | 15.705 | 12 | −268.10270 |  | 0.0444 |
| VASP | r2scan+rvv10 | 600 | Sr4Pb2O8 | 15.523 | 8 | −268.10927 | −0.017 | 0.0039 |
| VASP | r2scan+rvv10 | 600 | Sr4Pb2O8 | 15.523 | 30 | −268.11387 | 0.020 | 0.0048 |
| VASP | r2scan+rvv10 | 600 | S1H2 | 650.000 | 1 | −14.82476 | −0.001 | 0.0001 |
| VASP | r2scan+rvv10 | 600 | O1H2 | 650.000 | 1 | −15.06425 | −0.002 | 0.0013 |
| VASP | r2scan+rvv10 | 600 | O1H2 | 650.000 | 1 | −15.06427 | −0.002 | 0.0012 |
| VASP | r2scan+rvv10 (spin) | 500 | Ba1S1 | 33.064 | 8 | −40.06936 |  | 0.0000 |
| VASP | r2scan+rvv10 | 600 | Ba1S1 | 32.694 | 8 | −40.07239 | −0.007 | 0.0000 |
| VASP | r2scan+rvv10 | 600 | Ba1S1 | 32.694 | 20 | −40.07580 | −0.002 | 0.0000 |
| VASP | r2scan+rvv10 (spin) | 500 | Sr1O1 | 17.213 | 10 | −31.40362 |  | 0.0000 |
| VASP | r2scan+rvv10 | 600 | Sr1O1 | 16.991 | 10 | −31.40399 | 0.029 | 0.0000 |
| VASP | r2scan+rvv10 | 600 | Sr1O1 | 16.991 | 29 | −31.40436 | 0.030 | 0.0000 |
| VASP | r2scan+rvv10 (spin) | 500 | Ba4Pb4O8 | 22.471 | 8 | −411.82931 |  | 0.0451 |
| VASP | r2scan+rvv10 | 600 | Ba4Pb4O8 | 21.423 | 6 | −411.91767 | 0.035 | 0.0045 |
| VASP | r2scan+rvv10 | 600 | Ba4Pb4O8 | 21.423 | 22 | −411.92426 | −0.048 | 0.0030 |
| VASP | r2scan+rvv10 (spin) | 500 | Ba2Pb6O8 | 21.251 | 6 | −461.51691 |  | 0.1113 |
| VASP | r2scan+rvv10 | 600 | Ba2Pb6O8 | 20.364 | 4 | −461.57258 | 0.030 | 0.0054 |
| VASP | r2scan+rvv10 | 600 | Ba2Pb6O8 | 20.364 | 12 | −461.59064 | 0.006 | 0.0094 |
| VASP | r2scan+rvv10 (spin) | 500 | Ba4S4O16 | 14.519 | 8 | −293.02377 |  | 0.1234 |
| VASP | r2scan+rvv10 | 600 | Ba4S4O16 | 14.210 | 6 | −293.16511 | −0.047 | 0.0299 |
| VASP | r2scan+rvv10 | 600 | Ba4S4O16 | 14.210 | 20 | −293.16619 | −0.089 | 0.0283 |
| VASP | r2scan+rvv10 (spin) | 500 | Hg8Pb1 | 26.380 | 8 | −444.64456 |  | 0.1279 |
| VASP | r2scan+rvv10 | 600 | Hg8Pb1 | 25.190 | 9 | −445.02708 | −0.027 | 0.0177 |
| VASP | r2scan+rvv10 | 600 | Hg8Pb1 | 24.971 | 9 | −445.30640 | −0.036 | 0.0019 |
| VASP | r2scan+rvv10 (spin) | 500 | Hg8Pb1 | 24.971 | 19 | −444.90124 |  | 0.0112 |
| VASP | r2scan+rvv10 | 500 | Hg8Pb1 | 24.971 | 19 | −444.90122 |  | 0.0110 |
| VASP | r2scan+rvv10 | 600 | Hg8Pb1 | 24.971 | 36 | −444.92629 | 0.598 | 0.0126 |
| VASP | r2scan+rvv10 (spin) | 500 | Ba4S4O16 | 14.245 | 8 | −292.50017 |  | 0.1461 |
| VASP | r2scan+rvv10 | 600 | Ba4S4O16 | 14.215 | 6 | −293.16480 | −0.047 | 0.0307 |
| VASP | r2scan+rvv10 | 600 | Ba4S4O16 | 14.213 | 6 | −293.16574 | 0.006 | 0.0035 |
| VASP | r2scan+rvv10 | 600 | Ba4S4O16 | 14.213 | 20 | −293.16638 | −0.064 | 0.0036 |
| VASP | r2scan+rvv10 (spin) | 500 | Ba2Pb4S2O4 | 24.925 | 10 | −335.65993 |  | 0.1371 |
| VASP | r2scan+rvv10 | 600 | Ba2Pb4S2O4 | 23.924 | 8 | −335.72658 | 0.074 | 0.0260 |
| VASP | r2scan+rvv10 | 600 | Ba2Pb4S2O4 | 23.924 | 26 | −335.72683 | 0.080 | 0.0295 |
